# Thermodynamic integration for F1-1: KRbTlP3O9

Its self-consistent runs, the preliminary ones and those for corrections included. Energies and band edges depend on the cutoff and k-points, and different programs and functionals share no zero
| Program | Functional | Cutoff (eV) | Cell | Å³/atom | k-points | Energy (eV) | Pressure (GPa) | Largest force (eV/Å) |
| --- | --- | --- | --- | --- | --- | --- | --- | --- |
| VASP | r2scan+rvv10 | 600 | Rb4K4Tl4P12O36 | 15.484 | 7 | −760.10626 | −0.075 | 0.0672 |
| VASP | r2scan+rvv10 | 600 | Rb8K8Tl8P24O72 | 18.999 | 2 | −1486.91849 | −1.427 | 12.8635 |
| VASP | r2scan+rvv10 | 600 | Rb8K8Tl8P24O72 | 24.563 | 2 | −1463.07083 | 0.315 | 11.4575 |
| VASP | r2scan+rvv10 | 600 | Rb8K8Tl8P24O72 | 19.051 | 2 | −1484.30254 | −0.800 | 9.5585 |
| VASP | r2scan+rvv10 | 600 | Rb8K8Tl8P24O72 | 15.933 | 2 | −1512.39152 | −0.251 | 5.1210 |
| VASP | r2scan+rvv10 | 600 | Rb8K8Tl8P24O72 | 19.212 | 2 | −1481.12054 | −2.068 | 10.9592 |
| VASP | r2scan+rvv10 | 600 | Rb8K8Tl8P24O72 | 18.595 | 2 | −1489.98390 | −0.604 | 8.3381 |
| VASP | r2scan+rvv10 | 600 | Rb8K8Tl8P24O72 | 22.126 | 2 | −1472.31705 | −1.196 | 10.4481 |
| VASP | r2scan+rvv10 | 600 | Rb8K8Tl8P24O72 | 19.922 | 2 | −1487.70078 | −2.971 | 9.9829 |
| VASP | r2scan+rvv10 | 600 | Rb8K8Tl8P24O72 | 19.198 | 2 | −1490.11834 | −0.950 | 8.4783 |
| VASP | r2scan+rvv10 | 600 | Rb8K8Tl8P24O72 | 19.082 | 2 | −1489.96961 | −0.718 | 9.6195 |
| VASP | r2scan+rvv10 | 600 | Rb8K8Tl8P24O72 | 16.487 | 2 | −1508.35600 | −1.904 | 5.2278 |
| VASP | r2scan+rvv10 | 600 | Rb8K8Tl8P24O72 | 17.922 | 2 | −1497.19552 | −1.771 | 6.0209 |
| VASP | r2scan+rvv10 | 600 | Rb8K8Tl8P24O72 | 21.140 | 2 | −1475.17302 | −1.680 | 11.2466 |
